# Phonons of KBr in DFT: K16CaPb11Br32O4

Calculated with VASP (r²SCAN+rVV10) and phonopy.

## The displacements

| Run | Atom | Displacement (Å) | Energy above the undisplaced cell (meV) | Restoring force over displacement (eV/Å²) | Electronic steps |
| --- | --- | --- | --- | --- | --- |
| 1 | K 1 | 0.0063 0.0000 0.0190 | 0.39 | 1.956 | 10 |
| 2 | Br 14 | 0.0063 0.0000 0.0190 | 0.40 | 1.984 | 8 |
| 3 | K 1 | −0.0063 −0.0000 −0.0190 | 0.39 | 1.955 | 8 |
| 4 | Br 14 | −0.0063 −0.0000 −0.0190 | 0.40 | 1.984 | 8 |

## The run that the report quotes

```
DAV:   2    -0.327277533025E+03   -0.10111E-01   -0.33633E-01   424   0.314E+00    0.181E+00
DAV:   3    -0.327274353570E+03    0.31795E-02   -0.10476E-02   368   0.335E-01    0.128E+00
DAV:   4    -0.327274901406E+03   -0.54784E-03   -0.21884E-02   336   0.442E-01    0.364E-01
DAV:   5    -0.327275362030E+03   -0.46062E-03   -0.28810E-03   368   0.177E-01    0.276E-01
DAV:   6    -0.327275289625E+03    0.72406E-04   -0.48903E-04   336   0.776E-02    0.587E-02
DAV:   7    -0.327275294083E+03   -0.44587E-05   -0.47413E-05   368   0.303E-02    0.367E-02
DAV:   8    -0.327275294299E+03   -0.21522E-06   -0.35520E-06   264   0.824E-03
   1 F= -.32727529E+03 E0= -.32727529E+03  d E =-.641667E-21
```

```
  FREE ENERGIE OF THE ION-ELECTRON SYSTEM (eV)
  ---------------------------------------------------
  free  energy   TOTEN  =      -327.27529430 eV

  energy  without entropy=     -327.27529430  energy(sigma->0) =     -327.27529430
 POSITION                                       TOTAL-FORCE (eV/Angst)
 -----------------------------------------------------------------------------------
      0.00000      0.00000      0.00000         0.000750      0.000630      0.000608
      9.80904     -9.80904      0.00000        -0.004012      0.000014     -0.001777
      9.80904     -6.53936      3.26968        -0.000367      0.000346      0.000208
      9.80904     -3.26968      6.53936        -0.000869     -0.000519      0.000129
      9.80904     -9.80904      6.53936        -0.000232      0.000232      0.000436
      3.26968     -9.80904      0.00000        -0.000545      0.000342     -0.001707
      3.26968     -6.53936      3.26968        -0.000618     -0.000045     -0.011544
      3.26968     -3.26968      6.53936         0.000284     -0.000843      0.000897
      6.53936     -9.80904      3.26968         0.000572     -0.000919      0.000668
      6.53936     -6.53936      6.53936        -0.000528     -0.000300     -0.012673
      3.26968     -3.26968      0.00000        -0.000433      0.000416     -0.001789
      6.53936     -6.53936      0.00000        -0.004164     -0.000053     -0.001599
      6.53936     -3.26968      3.26968         0.000681      0.000368      0.000550
      3.26335     -6.53936     -0.01897         0.012300     -0.000225      0.037733
      3.26968     -3.26968      3.26968         0.000272     -0.001293     -0.001481
      3.26968     -9.80904      3.26968         0.000002      0.002097     -0.001229
      3.26968     -6.53936      6.53936        -0.001669      0.000106     -0.002870
      9.80904     -6.53936     -0.00000        -0.001084      0.000472      0.000509
      6.53936     -6.53936      3.26968        -0.002073     -0.000034     -0.002765
      6.53936     -3.26968      6.53936        -0.000169      0.001731     -0.000989
      6.53936     -9.80904      6.53936         0.000171     -0.001646     -0.001767
      9.80904     -6.53936      6.53936         0.001694      0.000308     -0.000758
      6.53936     -3.26968      0.00000        -0.000360     -0.000596      0.000709
      6.53936     -9.80904     -0.00000        -0.000637      0.000604      0.000413
      9.80904     -3.26968      3.26968        -0.000245     -0.001000      0.000553
      9.80904     -9.80904      3.26968         0.001279     -0.000195     -0.000461
 -----------------------------------------------------------------------------------
    total drift:                                0.000314     -0.000387      0.000094
```

## Frequencies at the wave vectors that the supercell holds, in THz

(0.308, 0.077, 0.462): 1.32 1.69 2.56 3.60 3.80 4.01

(−0.154, 0.462, −0.231): 1.73 2.28 2.63 3.25 3.69 4.21

Further known sources of error: the cell's limited size; the mesh of k-points or wave vectors.
